# Thermal conductivity of the lattice: CaCu5P4O16, polymorph S29

The nominal charges in CaCu5P4O16 are Ca +2, Cu +2, P +5 and O -2.

Thermal conductivity of the lattice of polymorph S29, from three-phonon and isotope scattering in the learned potential (phono3py, relaxation times, with the terms between branches)
| T (K) | Mean over directions (W/(m K)) | Share from coherence between branches |
| --- | --- | --- |
| 100 | 6.37 | 3% |
| 200 | 3.06 | 13% |
| 300 | 2.26 | 24% |
| 600 | 1.61 | 46% |
| 900 | 1.41 | 59% |

At 300 K, in W/(m K)
| Mean | Error bar | Along a | Along b | Along c | Mean with 30 nm grains |
| --- | --- | --- | --- | --- | --- |
| 2.3 | ±1.0 | 2.28 | 2.23 | 2.17 | 1.58 |

Sources of the error bar of S29, added in quadrature
| Source | Arithmetic | Change (W/(m K)) |
| --- | --- | --- |
| Mesh, carried on to an endless one | (2.263 − 1.764)/(∛(105/30) − 1) | 0.963 |
| Range of the constants | 1.627 − 1.764 | −0.137 |

Diffusivity κ/C and effusivity √(κC) of S29, from the mean conductivity and the harmonic heat capacity
| T (K) | κ (W/(m K)) | C (MJ/(m³ K)) | Diffusivity (mm²/s) | Effusivity (W √s/(m² K)) |
| --- | --- | --- | --- | --- |
| 100 | 6.37 | 1.01 | 6.32 | 2530 |
| 300 | 2.26 | 2.46 | 0.918 | 2360 |
| 600 | 1.61 | 3.22 | 0.499 | 2280 |

The modes of S29 at 300 K, with medians weighted by the heat carried as particles
| Median frequency (THz) | Speed (km/s) | Lifetime (ps) | Mean free path (nm) |
| --- | --- | --- | --- |
| 1.7 | 2.51 | 7.0 | 21 |

Anharmonicity of S29
| T (K) | Width ÷ frequency, capped at 100%, mean by heat capacity | Heat capacity in overdamped modes | Anharmonic share of the rms force |
| --- | --- | --- | --- |
| 100 | 0.5% | 0.0% | 18% |
| 300 | 1.9% | 0.0% | 20% |
| 600 | 3.7% | 0.0% | 27% |

Limits and warnings
The bar is the mean's alone, and covers the mesh and the range of the third-order constants, but those constants weren't tested against DFT for S29. It doesn't cover the harmonic supercell's size, four-phonon scattering, the shift of frequencies with temperature or defects, which may matter more. The values along a, b and c understate the anisotropy: on the same mesh the principal values of S29 at 300 K are 1.63, 1.85 and 3.31 W/(m K).
In S29 a coarser mesh changes the value at 300 K by −22%, so it isn't converged to better than that.
The potential has no spins, so magnetic order, its heat capacity and its coupling to the lattice are left out.
No separate long-range electric term is added to the phonons, so the splitting of longitudinal from transverse optical modes is missing at Γ and rough near it.
The values are for a perfect crystal, and assume that the phase survives at each temperature.

Wall time and hardware
The test of anharmonicity, the third-order constants and phono3py's three runs, in the learned potential, for S29 (52 atoms in the cell): 2,273 s on one H100 and 20 CPU cores, both shared with up to five other calculations.


